# Local structure and the atoms' vibrations: V2Fe5Te2S8, polymorph S364

The nominal charges in V2Fe5Te2S8 are V +5, Fe +2, Te -2 and S -2.

Local structure and the atoms' vibrations of polymorph S364: near contacts, from the learned potential's harmonic phonons
| Pair | Contacts in the primitive cell | Mean length (Å) | Static variance (Å²) | Thermal σ² at 20 K (Å²) | At 300 K | Range of lengths (Å) | Range of σ² at 300 K |
| --- | --- | --- | --- | --- | --- | --- | --- |
| V–S | 12 | 2.429 | 0.0077 | 0.0032 | 0.0064 | 2.316 to 2.593 | 0.0045 to 0.0087 |
| Fe–S | 20 | 2.303 | 0.0164 | 0.0029 | 0.0056 | 2.142 to 2.628 | 0.0028 to 0.0119 |
| V–Fe from 2.68 Å | 3 | 2.699 | 0.0003 | 0.0031 | 0.0078 | 2.676 to 2.711 | 0.0062 to 0.0085 |
| V–Fe from 2.95 Å | 3 | 2.967 | 0.0003 | 0.0043 | 0.0139 | 2.954 to 2.993 | 0.0118 to 0.0149 |
| Fe–Fe | 4 | 2.596 | 0.0018 | 0.0025 | 0.0055 | 2.554 to 2.639 | 0.0052 to 0.0058 |
| Fe–Te | 6 | 2.618 | 0.0016 | 0.0023 | 0.0058 | 2.576 to 2.669 | 0.0049 to 0.0071 |

The atoms' vibrations in S364, where β is the reduced partition function ratio for a nominal isotope one unit heavier than the element's mean mass
| Element | Kinetic energy at 300 K (meV) | Mean force constant (N/m) | 1000 ln β per mass unit at 300 K | At 600 K |
| --- | --- | --- | --- | --- |
| S | 44.44 | 150 | 6.62 | 1.70 |
| V | 42.13 | 140 | 2.50 | 0.64 |
| Fe | 42.66 | 178 | 2.64 | 0.68 |
| Te | 39.78 | 102 | 0.30 | 0.08 |

Limits and warnings
The motion is harmonic, so the peaks are symmetric. These values have no error bar of their own.
The potential has no spins, so magnetic order, its heat capacity and its coupling to the lattice are left out.
For V in S364 40% of the rms force isn't harmonic at 600 K, so that element's motion is rough from there.
No separate long-range electric term is added to the phonons, so the splitting of longitudinal from transverse optical modes is missing at Γ and rough near it.

Wall time and hardware
The phonons, the pair distributions and the neutron spectra together, in the learned potential, for S364 (17 atoms in the cell): 25 s on one H100 and 20 CPU cores, both shared with up to five other calculations.
